# Excerpts of the DFT runs: Mg3TeI10

Calculated with VASP (r²SCAN+rVV10).

The nominal charges in Mg3TeI10 are Mg +2, Te +4 and I -1.

VASP, the last line of OSZICAR for every state that had DFT:
polymorph S6, state S6, 28 atoms: 1 F= -.58465848E+03 E0= -.58465848E+03  d E =-.127952E-15
    E0 / atoms = -584.65848 / 28 = -20.88066 eV
polymorph S2, state S2, 28 atoms: 1 F= -.58465383E+03 E0= -.58465383E+03  d E =-.154033E-12
    E0 / atoms = -584.65383 / 28 = -20.88049 eV
polymorph S1, state S1, 28 atoms: 1 F= -.58465333E+03 E0= -.58465333E+03  d E =-.200253E-15
    E0 / atoms = -584.65333 / 28 = -20.88048 eV
polymorph S3, state S3, 28 atoms: 1 F= -.58465141E+03 E0= -.58465141E+03  d E =-.190158E-17
    E0 / atoms = -584.65141 / 28 = -20.88041 eV
polymorph S5, state S5, 28 atoms: 1 F= -.58465023E+03 E0= -.58465023E+03  d E =-.184708E-15
    E0 / atoms = -584.65023 / 28 = -20.88037 eV
polymorph S4, state S4, 28 atoms: 1 F= -.58464834E+03 E0= -.58464834E+03  d E =-.241093E-18
    E0 / atoms = -584.64834 / 28 = -20.88030 eV
polymorph S7, state S7, 28 atoms: 1 F= -.58464740E+03 E0= -.58464740E+03  d E =-.171446E-12
    E0 / atoms = -584.64740 / 28 = -20.88026 eV
polymorph S8, state S8, 28 atoms: 1 F= -.58464526E+03 E0= -.58464526E+03  d E =-.624128E-16
    E0 / atoms = -584.64526 / 28 = -20.88019 eV
polymorph S9, state S9, 28 atoms: 1 F= -.58464158E+03 E0= -.58464158E+03  d E =-.135053E-20
    E0 / atoms = -584.64158 / 28 = -20.88006 eV
polymorph S7, state S11, 28 atoms: 1 F= -.58458514E+03 E0= -.58458514E+03  d E =-.191516E-12
    E0 / atoms = -584.58514 / 28 = -20.87804 eV
polymorph S24, state S24, 28 atoms: 1 F= -.58436805E+03 E0= -.58436805E+03  d E =-.980058E-16
    E0 / atoms = -584.36805 / 28 = -20.87029 eV
polymorph S14, state S14, 28 atoms: 1 F= -.58430859E+03 E0= -.58430859E+03  d E =-.787415E-12
    E0 / atoms = -584.30859 / 28 = -20.86816 eV
polymorph S107, state S107, 28 atoms: 1 F= -.58418513E+03 E0= -.58418513E+03  d E =-.190704E-18
    E0 / atoms = -584.18513 / 28 = -20.86375 eV

VASP's OSZICAR for state S1:
       N       E                     dE             d eps       ncg     rms          rms(c)
DAV:   1    -0.584846407704E+03   -0.58485E+03   -0.50319E+00  4320   0.582E+00    0.527E+00
DAV:   2    -0.584673512781E+03    0.17289E+00   -0.47813E-01  4620   0.160E+00    0.623E+00
DAV:   3    -0.584673653212E+03   -0.14043E-03   -0.60657E-02  5370   0.442E-01    0.510E+00
DAV:   4    -0.584652138471E+03    0.21515E-01   -0.40826E-02  4680   0.481E-01    0.956E-01
DAV:   5    -0.584653582372E+03   -0.14439E-02   -0.14362E-02  5100   0.205E-01    0.485E-01
DAV:   6    -0.584653482753E+03    0.99619E-04   -0.37113E-04  5520   0.418E-02    0.411E-01
DAV:   7    -0.584653336894E+03    0.14586E-03   -0.29672E-04  4875   0.409E-02    0.123E-01
DAV:   8    -0.584653351076E+03   -0.14182E-04   -0.24214E-04  5085   0.280E-02    0.998E-02
DAV:   9    -0.584653347794E+03    0.32821E-05   -0.17513E-05  4005   0.992E-03
   1 F= -.58465335E+03 E0= -.58465335E+03  d E =-.247425E-15

VASP's OUTCAR for state S1, positions and forces, with the atoms in the order Mg Mg Mg Mg Mg Mg Te Te I I I I I I I I I I I I I I I I I I I I:
 POSITION                                       TOTAL-FORCE (eV/Angst)
 -----------------------------------------------------------------------------------
      4.83399      4.19033      6.88071         0.000241      0.000376     -0.001059
      8.43702      6.28333      6.88815         0.001581     -0.000880     -0.000020
      4.83891      8.36888      6.90332        -0.001581      0.000880      0.000020
      1.21989      2.10632      6.89574        -0.000000     -0.000000      0.000000
      0.00000      0.00000      0.00000        -0.000000     -0.000000      0.000000
      8.44194     10.46188      6.91077        -0.000241     -0.000376      0.001059
      6.05194      6.58557     13.79137         0.000925     -0.034120     -0.002617
      7.22399      8.06664      0.00011        -0.000925      0.034120      0.002617
      6.03467      6.27095      8.54170         0.000173      0.000390      0.006643
      3.62724      6.28616      5.22341         0.001426     -0.001541     -0.008211
      2.46190      4.19813      1.73098         0.010809      0.010776      0.008010
      7.24126      8.38126      5.24978        -0.000173     -0.000390     -0.006643
      6.07669      6.23791      1.73193         0.010880      0.000758      0.000522
      9.63942      8.36140      1.70456         0.031031      0.000969     -0.015359
      5.89953     10.43800      1.75698         0.002655      0.003751      0.012932
      7.25094     12.58305     12.08249        -0.030339     -0.008799      0.016252
     10.84899     10.45167      5.24694        -0.002956      0.001081     -0.006164
      6.02500      2.06916      1.70898         0.030339      0.008799     -0.016252
      3.63651      6.29080     12.08692        -0.031031     -0.000969      0.015359
      7.19924      8.41429     12.05955        -0.010880     -0.000758     -0.000522
      2.42694      4.20053      8.54454         0.002956     -0.001081      0.006164
     10.81403     10.45408     12.06050        -0.010809     -0.010776     -0.008010
      7.37640      4.21420     12.03450        -0.002655     -0.003751     -0.012932
      9.64869      8.36605      8.56807        -0.001426      0.001541      0.008211
      6.02942     10.45829      8.57987         0.003236      0.002545      0.009247
      7.24651      4.19392      5.21161        -0.003236     -0.002545     -0.009247
      3.62339      2.09352      5.24458         0.001464      0.002040     -0.004713
      9.65254     12.55869      8.54690        -0.001464     -0.002040      0.004713
 -----------------------------------------------------------------------------------
    total drift:                               -0.000000     -0.000000     -0.000000
